# More states and competing phases in DFT: Ca3Sc2P4O16

DFT here is VASP in r²SCAN+rVV10.

S3, as DFT relaxed it:
P1; a 4.938, b 8.615, c 14.960, α 94.2, β 91.3, γ 92.5
Ca 0.938 0.775 0.003
Ca 0.980 0.964 0.638
Ca 0.479 0.510 0.881
Ca 0.413 0.238 0.514
Ca 0.500 0.471 0.142
Ca 0.903 0.042 0.388
Sc 0.489 0.587 0.648
Sc 0.976 0.110 0.860
Sc 0.984 0.095 0.135
Sc 0.718 0.633 0.336
P 0.951 0.451 0.500
P 0.931 0.400 0.008
P 0.488 0.230 0.736
P 0.020 0.730 0.779
P 0.468 0.953 0.987
P 0.450 0.882 0.507
P 0.120 0.745 0.226
P 0.518 0.228 0.276
O 0.412 0.794 0.591
O 0.169 0.475 0.575
O 0.314 0.162 0.656
O 0.283 0.643 0.765
O 0.669 0.475 0.538
O 0.851 0.321 0.916
O 0.096 0.907 0.795
O 0.584 0.400 0.724
O 0.646 0.003 0.912
O 0.229 0.452 0.013
O 0.742 0.132 0.745
O 0.874 0.667 0.858
O 0.323 0.236 0.822
O 0.847 0.714 0.692
O 0.994 0.560 0.425
O 0.188 0.966 0.493
O 0.856 0.294 0.084
O 0.648 0.977 0.073
O 0.938 0.596 0.206
O 0.787 0.149 0.252
O 0.394 0.778 0.972
O 0.537 0.781 0.425
O 0.574 0.405 0.296
O 0.096 0.861 0.152
O 0.956 0.279 0.465
O 0.673 0.014 0.525
O 0.415 0.699 0.236
O 0.409 0.150 0.357
O 0.003 0.817 0.313
O 0.329 0.213 0.192
O 0.197 0.041 0.996
O 0.750 0.540 0.022
Ca has 5 to 8 O at 2.23–2.71 Å; Sc has 6 O at 2.03–2.42 Å; P has 4 O at 1.52–1.57 Å.

The relaxation of S3 on the coarser k-mesh, printed by the script:
step   energy/eV  volume/Å³  force/(eV/Å)  pressure/GPa  cycles
   1  -538.49754    637.747        0.2692         0.556       9
   2  -538.49044    626.938        0.2794         1.516      11
   3  -538.52742    634.012        0.1293        -0.201      11
   4   -538.5282    633.558        0.0718        -0.019      11
   5  -538.53035     633.82        0.0323         0.042      11

VASP's OSZICAR for S3, on the final 5×3×2 k-mesh:
       N       E                     dE             d eps       ncg     rms          rms(c)
DAV:   1    -0.538599049788E+03   -0.53860E+03   -0.99122E+00 12100   0.181E+01    0.339E+00
DAV:   2    -0.538535721369E+03    0.63328E-01   -0.91647E-01 13430   0.642E+00    0.282E+00
DAV:   3    -0.538533173011E+03    0.25484E-02   -0.13768E-01 14070   0.167E+00    0.245E+00
DAV:   4    -0.538532588729E+03    0.58428E-03   -0.23401E-02 13400   0.865E-01    0.339E-01
DAV:   5    -0.538531229291E+03    0.13594E-02   -0.74154E-03 13630   0.446E-01    0.207E-01
DAV:   6    -0.538531307860E+03   -0.78569E-04   -0.19823E-03 13550   0.232E-01    0.502E-02
DAV:   7    -0.538531298952E+03    0.89079E-05   -0.13778E-04 10320   0.654E-02
   1 F= -.53853130E+03 E0= -.53853130E+03  d E =-.577363E-18

S4, as DFT relaxed it:
P1; a 5.060, b 8.471, c 15.103, α 90.2, β 92.3, γ 94.1
Ca 0.961 0.743 0.999
Ca 0.963 0.962 0.634
Ca 0.497 0.468 0.871
Ca 0.641 0.637 0.329
Ca 0.861 0.047 0.380
Ca 0.459 0.544 0.120
Sc 0.496 0.572 0.644
Sc 0.000 0.071 0.857
Sc 0.384 0.234 0.518
Sc 0.890 0.113 0.155
P 0.957 0.437 0.501
P 0.972 0.383 0.999
P 0.506 0.210 0.732
P 0.026 0.705 0.768
P 0.504 0.947 0.992
P 0.439 0.900 0.504
P 0.070 0.777 0.208
P 0.426 0.237 0.287
O 0.418 0.785 0.582
O 0.189 0.457 0.571
O 0.325 0.159 0.651
O 0.279 0.616 0.757
O 0.686 0.418 0.547
O 0.921 0.278 0.917
O 0.107 0.884 0.776
O 0.603 0.386 0.725
O 0.701 0.946 0.917
O 0.202 0.508 0.984
O 0.747 0.109 0.739
O 0.876 0.644 0.847
O 0.348 0.201 0.817
O 0.855 0.692 0.680
O 0.954 0.566 0.433
O 0.179 0.986 0.495
O 0.050 0.296 0.084
O 0.599 0.075 0.060
O 0.901 0.632 0.169
O 0.610 0.120 0.248
O 0.498 0.779 0.031
O 0.524 0.830 0.419
O 0.487 0.403 0.252
O 0.053 0.907 0.135
O 0.013 0.274 0.462
O 0.649 0.040 0.529
O 0.354 0.733 0.223
O 0.493 0.232 0.388
O 0.949 0.836 0.292
O 0.136 0.178 0.269
O 0.222 0.975 0.957
O 0.724 0.473 0.009
Ca has 5 to 9 O at 2.26–2.76 Å; Sc has 5 to 7 O at 2.01–2.35 Å; P has 4 O at 1.49–1.57 Å.

The relaxation of S4 on the coarser k-mesh, printed by the script:
step   energy/eV  volume/Å³  force/(eV/Å)  pressure/GPa  cycles
   1  -538.36657    649.507        0.2972          0.54      10
   2  -538.34676    636.597        0.2715         1.554      12
   3  -538.39485    645.886        0.0568        -0.139      13
   4  -538.39356    644.815        0.0604         0.011      11
   5  -538.39666     645.17        0.0149         0.062      12

VASP's OSZICAR for S4, on the final 5×3×2 k-mesh:
       N       E                     dE             d eps       ncg     rms          rms(c)
DAV:   1    -0.538469882535E+03   -0.53847E+03   -0.10126E+01 12530   0.181E+01    0.345E+00
DAV:   2    -0.538404284467E+03    0.65598E-01   -0.92622E-01 13540   0.656E+00    0.287E+00
DAV:   3    -0.538400819778E+03    0.34647E-02   -0.13674E-01 14060   0.167E+00    0.251E+00
DAV:   4    -0.538398749612E+03    0.20702E-02   -0.23608E-02 13340   0.939E-01    0.447E-01
DAV:   5    -0.538397534006E+03    0.12156E-02   -0.10005E-02 13520   0.487E-01    0.221E-01
DAV:   6    -0.538397565892E+03   -0.31886E-04   -0.29466E-03 13330   0.304E-01    0.690E-02
DAV:   7    -0.538397539226E+03    0.26666E-04   -0.26097E-04 11680   0.927E-02    0.375E-02
DAV:   8    -0.538397533920E+03    0.53059E-05   -0.58031E-05  8580   0.556E-02
   1 F= -.53839753E+03 E0= -.53839753E+03  d E =-.631386E-37

S7, as DFT relaxed it:
Cm; a 9.865, b 14.777, c 4.860, α 90.0, β 117.0, γ 90.0
Ca 2a 0.249 0.000 0.201
Ca 4b 0.511 0.867 0.019
Sc 4b 0.901 0.861 0.929
P 2a 0.050 0.000 0.560
P 2a 0.613 0.000 0.562
P 4b 0.266 0.772 0.316
O 4b 0.704 0.914 0.591
O 4b 0.019 0.917 0.713
O 4b 0.337 0.852 0.236
O 4b 0.855 0.744 0.668
O 2a 0.220 0.000 0.644
O 4b 0.596 0.711 0.230
O 2a 0.547 0.000 0.790
O 4b 0.268 0.686 0.140
O 2a 0.958 0.000 0.200
O 2a 0.483 0.000 0.233
Ca has 5 or 7 O at 2.24–2.65 Å; Sc has 6 O at 2.05–2.37 Å; P has 4 O at 1.52–1.57 Å.

The relaxation of S7 on the coarser k-mesh, printed by the script:
step   energy/eV  volume/Å³  force/(eV/Å)  pressure/GPa  cycles
   1  -269.17484    316.358        0.2872         0.517      12
   2  -269.18301    315.279        0.1312        -0.099      10
   3  -269.18474    315.469          0.05         0.023      11
   4  -269.18536    315.621        0.0144        -0.009      14

VASP's OSZICAR for S7, on the final 5×3×3 k-mesh:
       N       E                     dE             d eps       ncg     rms          rms(c)
DAV:   1    -0.269330080246E+03   -0.26933E+03   -0.53852E+00  8872   0.171E+01    0.298E+00
DAV:   2    -0.269187612113E+03    0.14247E+00   -0.67308E-01  8880   0.798E+00    0.181E+00
DAV:   3    -0.269186331076E+03    0.12810E-02   -0.18745E-01  9552   0.241E+00    0.156E+00
DAV:   4    -0.269191043851E+03   -0.47128E-02   -0.53074E-02  9328   0.162E+00    0.674E-01
DAV:   5    -0.269186022853E+03    0.50210E-02   -0.12295E-02  9168   0.792E-01    0.314E-01
DAV:   6    -0.269186006472E+03    0.16381E-04   -0.52571E-03  9472   0.446E-01    0.913E-02
DAV:   7    -0.269186016022E+03   -0.95501E-05   -0.24268E-04  9008   0.994E-02    0.845E-02
DAV:   8    -0.269186005717E+03    0.10305E-04   -0.73947E-06  4760   0.374E-02    0.769E-02
DAV:   9    -0.269186000473E+03    0.52448E-05   -0.37153E-04  8904   0.128E-01    0.571E-02
DAV:  10    -0.269185972897E+03    0.27576E-04   -0.56237E-05  6864   0.787E-02    0.363E-02
DAV:  11    -0.269185968016E+03    0.48807E-05   -0.86287E-05  7928   0.541E-02    0.120E-02
DAV:  12    -0.269185968625E+03   -0.60895E-06   -0.58182E-06  4248   0.361E-02
   1 F= -.26918597E+03 E0= -.26918597E+03  d E =-.341870E-11

S8, as DFT relaxed it:
P1; a 4.909, b 9.217, c 14.474, α 86.6, β 82.3, γ 76.2
Ca 0.087 0.847 0.880
Ca 0.837 0.523 0.800
Ca 0.616 0.934 0.712
Ca 0.573 0.401 0.390
Ca 0.345 0.030 0.303
Ca 0.179 0.444 0.201
Sc 0.539 0.339 0.612
Sc 0.859 0.274 0.986
Sc 0.035 0.841 0.120
Sc 0.252 0.822 0.485
P 0.522 0.987 0.975
P 0.287 0.684 0.700
P 0.254 0.523 0.983
P 0.070 0.195 0.753
P 0.001 0.501 0.477
P 0.762 0.191 0.206
P 0.745 0.034 0.481
P 0.557 0.705 0.257
O 0.325 0.515 0.693
O 0.226 0.388 0.524
O 0.084 0.594 0.905
O 0.367 0.184 0.697
O 0.532 0.925 0.878
O 0.386 0.767 0.612
O 0.059 0.265 0.849
O 0.865 0.943 0.565
O 0.616 0.134 0.965
O 0.458 0.715 0.775
O 0.566 0.454 0.942
O 0.020 0.038 0.763
O 0.459 0.007 0.465
O 0.853 0.308 0.701
O 0.703 0.497 0.523
O 0.976 0.743 0.737
O 0.781 0.024 0.193
O 0.744 0.872 0.025
O 0.723 0.200 0.496
O 0.864 0.696 0.212
O 0.027 0.454 0.375
O 0.663 0.287 0.121
O 0.513 0.761 0.358
O 0.255 0.644 0.052
O 0.063 0.655 0.480
O 0.041 0.217 0.228
O 0.971 0.976 0.399
O 0.506 0.549 0.256
O 0.123 0.400 0.036
O 0.356 0.826 0.204
O 0.215 0.005 0.024
O 0.528 0.238 0.288
Ca has 6 or 7 O at 2.22–2.67 Å; Sc has 5 or 6 O at 1.99–2.25 Å; P has 4 O at 1.52–1.56 Å.

The relaxation of S8 on the coarser k-mesh, printed by the script:
step   energy/eV  volume/Å³  force/(eV/Å)  pressure/GPa  cycles
   1  -538.37038    635.245        0.2831         0.552       8
   2  -538.35558    622.611        0.2885         1.678      11
   3  -538.40096    631.123        0.0831         -0.14      13
   4  -538.40042    630.004        0.0632        -0.041      10
   5  -538.40255    630.013        0.0131         0.079      11

VASP's OSZICAR for S8, on the final 5×3×2 k-mesh:
       N       E                     dE             d eps       ncg     rms          rms(c)
DAV:   1    -0.538477558141E+03   -0.53848E+03   -0.99848E+00 12170   0.181E+01    0.342E+00
DAV:   2    -0.538407268018E+03    0.70290E-01   -0.89451E-01 13280   0.637E+00    0.284E+00
DAV:   3    -0.538404798684E+03    0.24693E-02   -0.14232E-01 13950   0.168E+00    0.246E+00
DAV:   4    -0.538403994992E+03    0.80369E-03   -0.23894E-02 13310   0.876E-01    0.372E-01
DAV:   5    -0.538402912815E+03    0.10822E-02   -0.75430E-03 13610   0.444E-01    0.193E-01
DAV:   6    -0.538402968918E+03   -0.56103E-04   -0.19841E-03 13390   0.238E-01    0.610E-02
DAV:   7    -0.538402951529E+03    0.17389E-04   -0.15471E-04 10230   0.695E-02    0.341E-02
DAV:   8    -0.538402949492E+03    0.20361E-05   -0.35863E-05  6980   0.474E-02
   1 F= -.53840295E+03 E0= -.53840295E+03  d E =-.104971E-10

S12, as DFT relaxed it:
P1; a 5.064, b 8.452, c 15.104, α 91.1, β 91.3, γ 94.0
Ca 0.092 0.962 0.619
Ca 0.635 0.363 0.671
Ca 0.534 0.465 0.879
Ca 0.993 0.250 0.003
Ca 0.449 0.528 0.129
Ca 0.002 0.040 0.365
Sc 0.572 0.767 0.481
Sc 0.076 0.885 0.846
Sc 0.973 0.924 0.142
Sc 0.456 0.428 0.356
P 0.987 0.563 0.498
P 0.515 0.102 0.493
P 0.540 0.769 0.711
P 0.048 0.237 0.786
P 0.472 0.046 0.005
P 0.995 0.612 0.002
P 0.928 0.292 0.231
P 0.464 0.790 0.267
O 0.427 0.176 0.578
O 0.944 0.436 0.565
O 0.476 0.777 0.611
O 0.903 0.383 0.814
O 0.497 0.215 0.969
O 0.915 0.704 0.919
O 0.930 0.169 0.699
O 0.494 0.600 0.744
O 0.379 0.917 0.937
O 0.308 0.960 0.470
O 0.346 0.882 0.752
O 0.000 0.113 0.862
O 0.826 0.833 0.733
O 0.345 0.278 0.780
O 0.269 0.569 0.459
O 0.227 0.508 0.984
O 0.079 0.716 0.083
O 0.270 0.051 0.080
O 0.081 0.351 0.151
O 0.641 0.844 0.348
O 0.943 0.731 0.535
O 0.096 0.310 0.318
O 0.356 0.616 0.277
O 0.854 0.112 0.223
O 0.769 0.551 0.423
O 0.757 0.497 0.021
O 0.672 0.380 0.241
O 0.531 0.214 0.415
O 0.227 0.894 0.258
O 0.628 0.790 0.183
O 0.751 0.011 0.041
O 0.777 0.019 0.502
Ca has 6 to 8 O at 2.28–2.65 Å; Sc has 5 to 7 O at 2.00–2.32 Å; P has 4 O at 1.49–1.57 Å.

The relaxation of S12 on the coarser k-mesh, printed by the script:
step   energy/eV  volume/Å³  force/(eV/Å)  pressure/GPa  cycles
   1  -538.23166    648.022        0.3064          0.54      10
   2  -538.20963     635.14        0.2671         1.658      11
   3  -538.25973    644.487        0.0395        -0.091      13

VASP's OSZICAR for S12, on the final 5×3×2 k-mesh:
       N       E                     dE             d eps       ncg     rms          rms(c)
DAV:   1    -0.538350496208E+03   -0.53835E+03   -0.10281E+01 12620   0.180E+01    0.352E+00
DAV:   2    -0.538267762808E+03    0.82733E-01   -0.94263E-01 13520   0.667E+00    0.286E+00
DAV:   3    -0.538263808702E+03    0.39541E-02   -0.14699E-01 14070   0.170E+00    0.250E+00
DAV:   4    -0.538262620027E+03    0.11887E-02   -0.23604E-02 13540   0.939E-01    0.540E-01
DAV:   5    -0.538260872791E+03    0.17472E-02   -0.10462E-02 13470   0.503E-01    0.249E-01
DAV:   6    -0.538260944082E+03   -0.71291E-04   -0.32213E-03 13320   0.321E-01    0.690E-02
DAV:   7    -0.538260923976E+03    0.20107E-04   -0.28263E-04 11640   0.883E-02    0.373E-02
DAV:   8    -0.538260917738E+03    0.62374E-05   -0.36376E-05  7330   0.497E-02
   1 F= -.53826092E+03 E0= -.53826092E+03  d E =-.489027E-45

S24, as DFT relaxed it:
P-1; a 8.171, b 8.555, c 9.913, α 94.0, β 90.4, γ 116.7
Ca 2i 0.420 0.856 0.853
Ca 2i 0.918 0.023 0.670
Ca 2i 0.167 0.442 0.599
Sc 2i 0.936 0.710 0.872
Sc 2i 0.461 0.759 0.360
P 2i 0.167 0.714 0.156
P 2i 0.267 0.158 0.890
P 2i 0.184 0.807 0.590
P 2i 0.607 0.665 0.645
O 2i 0.223 0.282 0.982
O 2i 0.238 0.236 0.247
O 2i 0.344 0.249 0.759
O 2i 0.849 0.274 0.998
O 2i 0.368 0.962 0.630
O 2i 0.207 0.686 0.476
O 2i 0.403 0.107 0.958
O 2i 0.783 0.435 0.817
O 2i 0.089 0.987 0.848
O 2i 0.006 0.305 0.774
O 2i 0.426 0.627 0.710
O 2i 0.036 0.853 0.536
O 2i 0.116 0.695 0.713
O 2i 0.675 0.117 0.772
O 2i 0.357 0.206 0.466
O 2i 0.374 0.497 0.411
Ca has 6 or 7 O at 2.22–2.64 Å; Sc has 6 O at 1.97–2.30 Å; P has 4 O at 1.52–1.56 Å.

The relaxation of S24 on the coarser k-mesh, printed by the script:
step   energy/eV  volume/Å³  force/(eV/Å)  pressure/GPa  cycles
   1  -538.24219     621.63         0.257         0.564      10
   2  -538.22253    609.271        0.2531         1.399      12
   3  -538.26834    617.278        0.0672        -0.002      13
   4  -538.26709    617.386        0.1156        -0.282      11
   5  -538.27455    617.075        0.0271         0.124      11

VASP's OSZICAR for S24, on the final 3×3×3 k-mesh:
       N       E                     dE             d eps       ncg     rms          rms(c)
DAV:   1    -0.538371769689E+03   -0.53837E+03   -0.10116E+01 10674   0.185E+01    0.349E+00
DAV:   2    -0.538283557975E+03    0.88212E-01   -0.10154E+00 11826   0.693E+00    0.279E+00
DAV:   3    -0.538278026433E+03    0.55315E-02   -0.15917E-01 12438   0.188E+00    0.237E+00
DAV:   4    -0.538276978726E+03    0.10477E-02   -0.27934E-02 11817   0.101E+00    0.496E-01
DAV:   5    -0.538274852093E+03    0.21266E-02   -0.10302E-02 11682   0.531E-01    0.233E-01
DAV:   6    -0.538274969675E+03   -0.11758E-03   -0.37054E-03 11790   0.357E-01    0.831E-02
DAV:   7    -0.538274923122E+03    0.46553E-04   -0.40745E-04 10125   0.993E-02    0.352E-02
DAV:   8    -0.538274912056E+03    0.11066E-04   -0.78205E-05  7767   0.541E-02
   1 F= -.53827491E+03 E0= -.53827491E+03  d E =-.701129E-36

S28, as DFT relaxed it:
Pc; a 5.128, b 14.937, c 9.726, α 90.0, β 120.0, γ 90.0
Ca 2a 0.176 0.245 0.257
Ca 2a 0.007 0.879 0.033
Ca 2a 0.858 0.371 0.455
Sc 2a 0.894 0.895 0.425
Sc 2a 0.030 0.405 0.887
P 2a 0.509 0.750 0.556
P 2a 0.550 0.244 0.624
P 2a 0.274 0.981 0.794
P 2a 0.303 0.493 0.179
O 2a 0.565 0.846 0.201
O 2a 0.712 0.813 0.527
O 2a 0.170 0.900 0.847
O 2a 0.621 0.009 0.392
O 2a 0.234 0.799 0.544
O 2a 0.185 0.026 0.117
O 2a 0.673 0.238 0.508
O 2a 0.119 0.068 0.803
O 2a 0.395 0.672 0.439
O 2a 0.215 0.733 0.017
O 2a 0.721 0.316 0.747
O 2a 0.082 0.552 0.204
O 2a 0.629 0.499 0.814
O 2a 0.705 0.283 0.229
O 2a 0.258 0.476 0.516
O 2a 0.189 0.395 0.151
Ca has 6 or 7 O at 2.24–2.53 Å; Sc has 6 O at 1.99–2.29 Å; P has 4 O at 1.51–1.55 Å.

The relaxation of S28 on the coarser k-mesh, printed by the script:
step   energy/eV  volume/Å³  force/(eV/Å)  pressure/GPa  cycles
   1  -537.95917    648.318        0.2446         0.541       8
   2  -537.93215    635.433        0.2485         1.846      11
   3  -537.98431    645.692        0.0273        -0.163      15
   4  -537.98535    644.958        0.0193        -0.032      10

VASP's OSZICAR for S28, on the final 5×3×2 k-mesh:
       N       E                     dE             d eps       ncg     rms          rms(c)
DAV:   1    -0.538055043110E+03   -0.53806E+03   -0.10025E+01 12120   0.181E+01    0.343E+00
DAV:   2    -0.537992981549E+03    0.62062E-01   -0.92851E-01 13510   0.640E+00    0.285E+00
DAV:   3    -0.537991028837E+03    0.19527E-02   -0.13574E-01 14100   0.165E+00    0.248E+00
DAV:   4    -0.537990074797E+03    0.95404E-03   -0.20666E-02 13270   0.791E-01    0.346E-01
DAV:   5    -0.537989080449E+03    0.99435E-03   -0.65061E-03 13540   0.396E-01    0.179E-01
DAV:   6    -0.537989158631E+03   -0.78182E-04   -0.15657E-03 13590   0.205E-01    0.526E-02
DAV:   7    -0.537989152647E+03    0.59842E-05   -0.99007E-05  9150   0.553E-02
   1 F= -.53798915E+03 E0= -.53798915E+03  d E =-.279606E-18

S37, as DFT relaxed it:
P21; a 8.409, b 8.666, c 9.162, α 90.0, β 101.3, γ 90.0
Ca 2a 0.247 0.052 0.866
Ca 2a 0.738 0.922 0.415
Ca 2a 0.276 0.633 0.014
Sc 2a 0.155 0.236 0.173
Sc 2a 0.276 0.803 0.430
P 2a 0.542 0.467 0.834
P 2a 0.550 0.998 0.693
P 2a 0.935 0.633 0.508
P 2a 0.021 0.868 0.088
O 2a 0.425 0.875 0.626
O 2a 0.486 0.101 0.803
O 2a 0.411 0.864 0.029
O 2a 0.337 0.103 0.137
O 2a 0.148 0.783 0.201
O 2a 0.142 0.282 0.939
O 2a 0.120 0.648 0.520
O 2a 0.123 0.253 0.387
O 2a 0.451 0.893 0.318
O 2a 0.844 0.677 0.353
O 2a 0.100 0.969 0.447
O 2a 0.004 0.538 0.879
O 2a 0.069 0.855 0.931
O 2a 0.367 0.526 0.818
O 2a 0.602 0.090 0.567
O 2a 0.708 0.929 0.787
Ca has 6 or 7 O at 2.24–2.61 Å; Sc has 6 O at 2.00–2.19 Å; P has 4 O at 1.52–1.58 Å.

The relaxation of S37 on the coarser k-mesh, printed by the script:
step   energy/eV  volume/Å³  force/(eV/Å)  pressure/GPa  cycles
   1  -537.79423     656.93        0.3046          0.53      10
   2  -537.74991    643.875        0.3082         2.127      11
   3  -537.81578    654.718        0.0244        -0.095      15

VASP's OSZICAR for S37, on the final 3×3×3 k-mesh:
       N       E                     dE             d eps       ncg     rms          rms(c)
DAV:   1    -0.537908116046E+03   -0.53791E+03   -0.10333E+01  7960   0.183E+01    0.348E+00
DAV:   2    -0.537821670420E+03    0.86446E-01   -0.91767E-01  8420   0.655E+00    0.274E+00
DAV:   3    -0.537815570770E+03    0.60997E-02   -0.17598E-01  8760   0.182E+00    0.212E+00
DAV:   4    -0.537817013649E+03   -0.14429E-02   -0.26138E-02  8460   0.966E-01    0.543E-01
DAV:   5    -0.537815337599E+03    0.16761E-02   -0.72791E-03  8400   0.456E-01    0.178E-01
DAV:   6    -0.537815437263E+03   -0.99664E-04   -0.23682E-03  8270   0.278E-01    0.933E-02
DAV:   7    -0.537815423802E+03    0.13461E-04   -0.22999E-04  7050   0.696E-02    0.534E-02
DAV:   8    -0.537815400861E+03    0.22941E-04   -0.27155E-05  4200   0.495E-02    0.307E-02
DAV:   9    -0.537815394375E+03    0.64864E-05   -0.11678E-04  6490   0.388E-02
   1 F= -.53781539E+03 E0= -.53781539E+03  d E =-.369277E-32

S64, as DFT relaxed it:
P1; a 6.383, b 6.418, c 8.483, α 101.2, β 111.3, γ 100.7
Ca 0.740 0.562 0.840
Ca 0.116 0.448 0.248
Ca 0.307 0.822 0.614
Sc 0.399 0.212 0.999
Sc 0.648 0.136 0.435
P 0.823 0.126 0.885
P 0.715 0.601 0.417
P 0.220 0.235 0.545
P 0.333 0.753 0.018
O 0.783 0.507 0.576
O 0.964 0.189 0.417
O 0.597 0.787 0.439
O 0.327 0.085 0.450
O 0.081 0.172 0.010
O 0.735 0.281 0.999
O 0.498 0.976 0.160
O 0.242 0.845 0.858
O 0.928 0.666 0.376
O 0.258 0.175 0.718
O 0.522 0.390 0.270
O 0.342 0.477 0.576
O 0.683 0.889 0.837
O 0.128 0.657 0.061
O 0.789 0.202 0.721
O 0.459 0.576 0.990
Ca has 6 or 7 O at 2.20–2.67 Å; Sc has 7 O at 2.04–2.41 Å; P has 4 O at 1.50–1.58 Å.

The relaxation of S64 on the coarser k-mesh, printed by the script:
step   energy/eV  volume/Å³  force/(eV/Å)  pressure/GPa  cycles
   1  -268.99511    305.644        0.2824         0.612      12
   2  -269.00634      304.7        0.0138        -0.018      11

VASP's OSZICAR for S64, on the final 4×4×3 k-mesh:
       N       E                     dE             d eps       ncg     rms          rms(c)
DAV:   1    -0.269180459686E+03   -0.26918E+03   -0.55229E+00 10496   0.172E+01    0.308E+00
DAV:   2    -0.269009045332E+03    0.17141E+00   -0.73027E-01 10664   0.845E+00    0.183E+00
DAV:   3    -0.269008724533E+03    0.32080E-03   -0.19922E-01 11288   0.243E+00    0.154E+00
DAV:   4    -0.269012646448E+03   -0.39219E-02   -0.52499E-02 10880   0.166E+00    0.665E-01
DAV:   5    -0.269008041330E+03    0.46051E-02   -0.12395E-02 11008   0.804E-01    0.275E-01
DAV:   6    -0.269008038820E+03    0.25104E-05   -0.49918E-03 11080   0.474E-01    0.112E-01
DAV:   7    -0.269008056276E+03   -0.17456E-04   -0.37425E-04 10088   0.110E-01    0.864E-02
DAV:   8    -0.269008026450E+03    0.29826E-04   -0.35036E-05  7368   0.768E-02    0.712E-02
DAV:   9    -0.269008019324E+03    0.71257E-05   -0.26642E-04 10520   0.973E-02    0.335E-02
DAV:  10    -0.269007998293E+03    0.21032E-04   -0.37352E-05  7424   0.757E-02    0.177E-02
DAV:  11    -0.269007998527E+03   -0.23423E-06   -0.73601E-05  9288   0.475E-02
   1 F= -.26900800E+03 E0= -.26900800E+03  d E =-.525176E-19

S119, as DFT relaxed it:
P-1; a 4.981, b 6.358, c 9.745, α 82.1, β 76.4, γ 88.9
Ca 2i 0.632 0.806 0.726
Ca 1c 0.000 0.500 0.000
Sc 2i 0.161 0.238 0.685
P 2i 0.218 0.749 0.552
P 2i 0.377 0.735 0.112
O 2i 0.786 0.077 0.830
O 2i 0.570 0.155 0.582
O 2i 0.841 0.103 0.331
O 2i 0.674 0.452 0.376
O 2i 0.194 0.542 0.199
O 2i 0.623 0.273 0.045
O 2i 0.676 0.731 0.131
O 2i 0.941 0.721 0.512
Ca has 6 or 8 O at 2.29–2.69 Å; Sc has 7 O at 2.08–2.40 Å; P has 4 O at 1.53–1.57 Å.

The relaxation of S119 on the coarser k-mesh, printed by the script:
step   energy/eV  volume/Å³  force/(eV/Å)  pressure/GPa  cycles
   1  -268.95338    298.283        0.2495         0.627      11
   2  -268.93693     292.35        0.2279         2.086      11
   3  -268.96592    297.069        0.0113        -0.101      15

VASP's OSZICAR for S119, on the final 5×4×3 k-mesh:
       N       E                     dE             d eps       ncg     rms          rms(c)
DAV:   1    -0.269131554596E+03   -0.26913E+03   -0.54805E+00 12488   0.171E+01    0.303E+00
DAV:   2    -0.268969441796E+03    0.16211E+00   -0.70279E-01 12608   0.813E+00    0.183E+00
DAV:   3    -0.268969016127E+03    0.42567E-03   -0.18790E-01 13520   0.235E+00    0.158E+00
DAV:   4    -0.268974396228E+03   -0.53801E-02   -0.55322E-02 13144   0.166E+00    0.665E-01
DAV:   5    -0.268968455332E+03    0.59409E-02   -0.14233E-02 12936   0.839E-01    0.339E-01
DAV:   6    -0.268968453478E+03    0.18537E-05   -0.58474E-03 13368   0.482E-01    0.898E-02
DAV:   7    -0.268968466007E+03   -0.12529E-04   -0.28528E-04 12152   0.107E-01    0.768E-02
DAV:   8    -0.268968442694E+03    0.23314E-04   -0.15112E-05  6984   0.536E-02    0.607E-02
DAV:   9    -0.268968421838E+03    0.20855E-04   -0.21544E-04 12720   0.889E-02    0.235E-02
DAV:  10    -0.268968414744E+03    0.70945E-05   -0.16452E-05  6952   0.492E-02
   1 F= -.26896841E+03 E0= -.26896841E+03  d E =-.583606E-28

S808, as DFT relaxed it:
P1; a 5.112, b 6.568, c 9.155, α 101.6, β 90.5, γ 111.0
Ca 0.224 0.916 0.841
Ca 0.795 0.097 0.110
Ca 0.763 0.927 0.445
Sc 0.094 0.496 0.499
Sc 0.415 0.505 0.000
P 0.596 0.666 0.693
P 0.080 0.700 0.195
P 0.892 0.312 0.805
P 0.431 0.315 0.304
O 0.888 0.721 0.630
O 0.672 0.254 0.360
O 0.447 0.808 0.635
O 0.607 0.271 0.872
O 0.053 0.458 0.135
O 0.426 0.268 0.131
O 0.096 0.747 0.366
O 0.826 0.746 0.138
O 0.472 0.559 0.369
O 0.094 0.555 0.862
O 0.134 0.187 0.347
O 0.400 0.428 0.634
O 0.038 0.181 0.877
O 0.861 0.252 0.634
O 0.644 0.742 0.866
O 0.353 0.831 0.130
Ca has 5 or 7 O at 2.22–2.61 Å; Sc has 8 O at 2.16–2.36 Å; P has 4 O at 1.51–1.56 Å.

The relaxation of S808 on the coarser k-mesh, printed by the script:
step   energy/eV  volume/Å³  force/(eV/Å)  pressure/GPa  cycles
   1  -268.55222    280.695         0.273         0.731      12
   2  -268.56607    279.936        0.0198         -0.01      14

VASP's OSZICAR for S808, on the final 5×4×3 k-mesh:
       N       E                     dE             d eps       ncg     rms          rms(c)
DAV:   1    -0.268707346090E+03   -0.26871E+03   -0.52671E+00 12144   0.174E+01    0.276E+00
DAV:   2    -0.268567102481E+03    0.14024E+00   -0.64628E-01 12552   0.789E+00    0.181E+00
DAV:   3    -0.268568277557E+03   -0.11751E-02   -0.15672E-01 13920   0.220E+00    0.157E+00
DAV:   4    -0.268572253107E+03   -0.39755E-02   -0.37387E-02 13144   0.147E+00    0.560E-01
DAV:   5    -0.268567868230E+03    0.43849E-02   -0.10795E-02 13008   0.745E-01    0.294E-01
DAV:   6    -0.268568011345E+03   -0.14311E-03   -0.30799E-03 13128   0.355E-01    0.692E-02
DAV:   7    -0.268568023013E+03   -0.11668E-04   -0.14800E-04 11904   0.825E-02    0.668E-02
DAV:   8    -0.268568016718E+03    0.62954E-05   -0.66975E-06  6696   0.327E-02
   1 F= -.26856802E+03 E0= -.26856802E+03  d E =-.207002E-21
